# A swap for F1-1: Y3Ga5B8O24

Its self-consistent runs, the preliminary ones and those for corrections included. Energies and band edges depend on the cutoff and k-points, and different programs and functionals share no zero. A gap that is reported also takes in k-points off these meshes
| Program | Functional | Cutoff (eV) | Cell | Å³/atom | k-points | Energy (eV) | Band edges on its mesh (eV) | Pressure (GPa) | Largest force (eV/Å) |
| --- | --- | --- | --- | --- | --- | --- | --- | --- | --- |
| Our DFT code | r2scan+rvv10 | 500 | Y3Ga5B8O24 | 9.689 | 16 | −45457.56955 | 6.8926 12.0038 | −0.294 | 0.1043 |
| Our DFT code | r2scan+rvv10 | 500 | Y3Ga5B8O24 | 9.667 | 16 | −45457.57289 | 6.9215 12.0773 | 0.001 | 0.0012 |
| Our DFT code | r2scan+rvv10 | 500 | Y3Ga5B8O24 | 9.667 | 50 | −45457.57295 | 6.9688 12.0773 | 0.001 | 0.0012 |
| Our DFT code | r2scan+rvv10 | 500 | Y6Ga10B16O48 | 9.667 | 6 | −90915.12180 | 6.9140 12.0602 | −0.034 | 0.0074 |
| Our DFT code | r2scan+rvv10 (spin) | 500 | Y6Ga10B16O48 | 9.667 | 6 | −90915.12180 | 6.9140 12.0602 | −0.034 | 0.0074 |
| Our DFT code | r2scan+rvv10 | 500 | Y6Ga10B16O48 | 9.667 | 6 | −90915.11418 | 6.9182 12.0556 | −0.018 | 0.0053 |
| Our DFT code | r2scan+rvv10 (spin) | 500 | Y6Ga10B16O48 | 9.667 | 6 | −90915.11418 | 6.9183 12.0556 | −0.018 | 0.0054 |
| Our DFT code | r2scan+rvv10 (spin) | 500 | Y6Ga10B16O48 | 9.667 | 6 | −90915.11418 | 6.9182 12.0556 | −0.018 | 0.0054 |
| Our DFT code | r2scan+rvv10 | 500 | Y6Ga10B16O48 | 9.667 | 6 | −90914.43503 | 6.9683 11.9606 | −0.265 | 0.0043 |
| Our DFT code | r2scan+rvv10 (spin) | 500 | Y6Ga10B16O48 | 9.667 | 6 | −90914.43503 | 6.9683 11.9606 | −0.265 | 0.0043 |
| Our DFT code | r2scan+rvv10 | 500 | Y3Ga5B8O24 | 9.667 | 28 | −45457.57298 | 6.9688 12.0773 | 0.001 | 0.0012 |
| Our DFT code | r2scan+rvv10 | 500 | Y3Ga5B8O24 | 9.667 | 16 | −45457.57289 | 6.9215 12.0773 |  |  |
| Our DFT code | r2scan+rvv10 | 500 | Y3Ga5B8O24 | 9.667 | 10 | −45457.57280 | 6.9688 12.0773 | 0.000 | 0.0012 |
| Our DFT code | r2scan+rvv10 | 500 | Y6Ga10B16O48 | 9.667 | 14 | −90915.12220 | 6.9245 12.0602 | −0.033 | 0.0074 |
| Our DFT code | r2scan+rvv10 | 500 | Y6Ga10B16O48 | 9.667 | 14 | −90915.11456 | 6.9344 12.0556 | −0.018 | 0.0054 |
| Our DFT code | r2scan+rvv10 | 500 | Y6Ga10B16O48 | 9.667 | 6 | −90915.14555 | 6.9688 12.0772 | 0.001 | 0.0033 |
